# Adsorption in HSE06 for S12: CaTi2V4O15

Its self-consistent runs, the preliminary ones and those for corrections included. Energies and band edges depend on the cutoff and k-points, and different programs and functionals share no zero. A gap that is reported also takes in k-points off these meshes
| Program | Functional | Cutoff (eV) | Cell | Å³/atom | k-points | Energy (eV) | Band edges on its mesh (eV) | Pressure (GPa) | Largest force (eV/Å) |
| --- | --- | --- | --- | --- | --- | --- | --- | --- | --- |
| Our DFT code | r2scan+rvv10 | 500 | Ca1Ti2V4O15 | 14.187 | 13 | −27041.13042 | 3.4550 6.3420 | 0.135 | 0.0537 |
| Our DFT code | r2scan+rvv10 | 500 | Ca1Ti2V4O15 | 14.204 | 13 | −27041.13110 | 3.4442 6.3257 | −0.004 | 0.0072 |
| Our DFT code | r2scan+rvv10 | 500 | Ca1Ti2V4O15 | 14.204 | 40 | −27041.13102 | 3.4512 6.3308 | −0.004 | 0.0072 |
| Our DFT code | r2scan+rvv10 | 500 | O30V8Ti4Ca2 | 33.480 | 4 | −54078.21730 | −3.3006 −0.7625 | −0.141 | 2.1353 |
| Our DFT code | r2scan+rvv10 | 500 | O30V8Ti4Ca2 | 33.480 | 4 | −54078.22767 | −3.3043 −0.7640 | −0.143 | 2.1358 |
| Our DFT code | r2scan+rvv10 (spin) | 500 | O30V8Ti4Ca2H1 | 32.736 | 4 | −54094.19710 |  | −0.065 | 2.1390 |
| Our DFT code | r2scan+rvv10 (spin) | 500 | O30V8Ti4Ca2H1 | 32.736 | 4 | −54094.19710 |  | −0.065 | 2.1389 |
| Our DFT code | r2scan+rvv10 (spin) | 500 | O30V8Ti4Ca2H1 | 32.736 | 4 | −54094.04516 |  | 0.082 | 2.1457 |
| Our DFT code | r2scan+rvv10 (spin) | 500 | O30V8Ti4Ca2H1 | 32.736 | 4 | −54094.36306 |  | −0.152 | 2.1418 |
| Our DFT code | r2scan+rvv10 (spin) | 500 | O30V8Ti4Ca2H1 | 32.736 | 4 | −54094.18093 | −0.8344 −0.3692 | −0.084 | 2.1441 |
| Our DFT code | r2scan+rvv10 (spin) | 500 | O30V8Ti4Ca2H1 | 32.736 | 8 | −54094.36750 |  | −0.153 | 2.1416 |
| Our DFT code | r2scan+rvv10 | 500 | O30V8Ti4Ca2 | 33.480 | 8 | −54078.22907 | −3.3050 −0.7616 | −0.144 | 2.1356 |
| Our DFT code | r2scan+rvv10 | 500 | H2 | 975.000 | 1 | −31.80139 | −10.7587 0.1264 | 0.000 | 0.0089 |
| Our DFT code | hse06+d4 (spin) | 420 | O30V8Ti4Ca2H1 | 32.736 | 4 | −53997.48645 |  |  | 2.5704 |
| Our DFT code | r2scan+rvv10 (spin) | 500 | O30V8Ti4Ca2H1 | 32.736 | 4 | −54094.36306 |  |  | 2.1418 |
| Our DFT code | r2scan+rvv10 (spin) | 500 | O30V8Ti4Ca2H1 | 32.736 | 8 | −54094.36750 |  |  | 2.1416 |
| Our DFT code | r2scan+rvv10 | 500 | O30V8Ti4Ca2 | 33.480 | 4 | −54078.22767 | −3.3044 −0.7641 |  | 2.1358 |
| Our DFT code | r2scan+rvv10 | 500 | O30V8Ti4Ca2 | 33.480 | 8 | −54078.22907 | −3.3050 −0.7616 |  | 2.1356 |
| Our DFT code | hse06+d4 | 420 | O30V8Ti4Ca2 | 33.480 | 4 | −53981.03238 | −4.0111 −0.3519 |  | 2.5270 |
| Our DFT code | hse06+d4 | 420 | H2 | 975.000 | 1 | −31.79663 | −11.5705 −0.0797 |  | 0.1289 |
| Our DFT code | hse06+d4 | 420 | O30V8Ti4Ca2 | 33.480 | 4 | −53981.06473 | −3.9834 −0.3188 |  | 2.5271 |
| Our DFT code | r2scan+rvv10 | 500 | O30V8Ti4Ca2 | 33.480 | 4 | −54078.20260 | −3.2778 −0.7328 |  | 2.1357 |
| Our DFT code | r2scan+rvv10 | 500 | O30V8Ti4Ca2 | 33.480 | 8 | −54078.20398 | −3.2784 −0.7305 |  | 2.1356 |
| Our DFT code | hse06+d4 (spin) | 420 | O30V8Ti4Ca2H1 | 32.736 | 4 | −53997.54982 |  |  | 2.5277 |
| Our DFT code | r2scan+rvv10 (spin) | 500 | O30V8Ti4Ca2H1 | 32.736 | 4 | −54094.31632 |  |  | 2.1390 |
| Our DFT code | r2scan+rvv10 (spin) | 500 | O30V8Ti4Ca2H1 | 32.736 | 8 | −54094.32049 |  |  | 2.1388 |
